# Phonons of SiO2 in DFT: Zr2Si3Se9O

Calculated with VASP (r²SCAN+rVV10) and phonopy.

## The displacements

| Run | Atom | Displacement (Å) | Energy above the undisplaced cell (meV) | Restoring force over displacement (eV/Å²) | Electronic steps |
| --- | --- | --- | --- | --- | --- |
| 1 | O 1 | 0.0200 0.0000 0.0000 | 8.60 | 19.412 | 9 |
| 2 | O 1 | −0.0100 0.0173 0.0000 | 13.34 | 43.549 | 9 |
| 3 | O 1 | 0.0000 0.0000 0.0200 | 9.98 | 25.846 | 9 |
| 4 | Si 49 | −0.0100 0.0173 0.0000 | 14.38 | 48.060 | 9 |
| 5 | Si 49 | 0.0000 0.0000 0.0200 | 14.60 | 49.474 | 9 |
| 6 | O 1 | −0.0200 0.0000 0.0000 | 8.47 | 18.900 | 9 |
| 7 | O 1 | 0.0100 −0.0173 0.0000 | 13.02 | 41.279 | 9 |
| 8 | O 1 | 0.0000 0.0000 −0.0200 | 10.05 | 27.176 | 9 |
| 9 | Si 49 | 0.0100 −0.0173 0.0000 | 14.74 | 50.508 | 9 |
| 10 | Si 49 | 0.0000 0.0000 −0.0200 | 14.59 | 49.472 | 9 |

## The run that the report quotes

```
DAV:   3    -0.704709807528E+03    0.86302E-02   -0.37654E-01   792   0.146E+00    0.207E+00
DAV:   4    -0.704690131856E+03    0.19676E-01   -0.67694E-02   800   0.935E-01    0.251E-01
DAV:   5    -0.704690173438E+03   -0.41582E-04   -0.43977E-03   800   0.229E-01    0.554E-02
DAV:   6    -0.704690216631E+03   -0.43194E-04   -0.12220E-04   800   0.417E-02    0.386E-02
DAV:   7    -0.704690247039E+03   -0.30408E-04   -0.36597E-05   784   0.225E-02    0.992E-03
DAV:   8    -0.704690252501E+03   -0.54619E-05   -0.25280E-06   464   0.102E-02    0.336E-03
DAV:   9    -0.704690251537E+03    0.96356E-06   -0.13277E-06   440   0.500E-03
   1 F= -.70469025E+03 E0= -.70469025E+03  d E =-.404660E-23
```

```
  FREE ENERGIE OF THE ION-ELECTRON SYSTEM (eV)
  ---------------------------------------------------
  free  energy   TOTEN  =      -704.69025154 eV

  energy  without entropy=     -704.69025154  energy(sigma->0) =     -704.69025154
 POSITION                                       TOTAL-FORCE (eV/Angst)
 -----------------------------------------------------------------------------------
      1.67347      0.55734      4.77911        -0.205800      0.114140      0.316951
      6.53783      0.55734      4.77911        -0.005180     -0.001219      0.003509
     -0.75872      4.77000      4.77911        -0.006797      0.011446     -0.000220
      4.10565      4.77000      4.77911        -0.006632      0.001873      0.006858
      1.67347      0.55734     10.15321         0.000052     -0.002677     -0.020826
      6.53783      0.55734     10.15321         0.001241     -0.003223     -0.010330
     -0.75872      4.77000     10.15321         0.002525     -0.006530     -0.013040
      4.10565      4.77000     10.15321        -0.000521     -0.005300     -0.013677
      2.07812      2.48473      1.19637        -0.008850      0.012822     -0.016803
      6.94249      2.48473      1.19637         0.003172      0.002176     -0.002193
     -0.35406      6.69740      1.19637         0.011819     -0.004826     -0.003450
      4.51030      6.69740      1.19637        -0.022916     -0.008423     -0.020470
      2.07812      2.48473      6.57047        -0.008530     -0.014013     -0.024747
      6.94249      2.48473      6.57047         0.001338      0.001581     -0.003854
     -0.35406      6.69740      6.57047        -0.011254      0.005498     -0.014440
      4.51030      6.69740      6.57047         0.005732      0.006156     -0.003931
      3.54496      1.17059      2.98774        -0.099554     -0.124284      0.123385
      8.40933      1.17059      2.98774         0.001411     -0.000787      0.000901
      1.11278      5.38326      2.98774        -0.001009     -0.007212      0.005035
      5.97715      5.38326      2.98774        -0.004994     -0.032259      0.011466
      3.54496      1.17059      8.36184         0.002545      0.003197     -0.020694
      8.40933      1.17059      8.36184         0.005149      0.002920     -0.016594
      1.11278      5.38326      8.36184         0.002036      0.001861     -0.015557
      5.97715      5.38326      8.36184         0.004973      0.003998     -0.018491
     -0.35406      1.72793      0.59499        -0.006185      0.001456      0.003267
      4.51030      1.72793      0.59499         0.010645      0.000655     -0.007390
     -2.78625      5.94060      0.59499         0.008115     -0.018674     -0.017590
      2.07812      5.94060      0.59499        -0.001973     -0.003204      0.003245
     -0.35406      1.72793      5.96909         0.022177     -0.013036     -0.012996
      4.51030      1.72793      5.96909        -0.012648     -0.009844      0.003860
     -2.78625      5.94060      5.96909         0.008181      0.008200     -0.009346
      2.07812      5.94060      5.96909        -0.003760     -0.002591      0.005176
     -0.75872      3.65533      2.38636         0.002653      0.004930      0.018487
      4.10565      3.65533      2.38636         0.002929      0.014726      0.011368
     -3.19090      7.86799      2.38636         0.178342      0.102265      0.305732
      1.67347      7.86799      2.38636         0.001134      0.001833      0.015147
     -0.75872      3.65533      7.76046        -0.003382     -0.002217     -0.001795
      4.10565      3.65533      7.76046        -0.006482     -0.003479     -0.001258
     -3.19090      7.86799      7.76046        -0.003942      0.000416     -0.009101
      1.67347      7.86799      7.76046        -0.005203     -0.000202      0.001461
      1.11278      3.04207      4.17773         0.009557     -0.030599      0.022646
      5.97715      3.04207      4.17773         0.005585     -0.005506      0.016183
     -1.31940      7.25474      4.17773         0.107498     -0.126691      0.133003
      3.54496      7.25474      4.17773         0.003166      0.000919      0.012033
      1.11278      3.04207      9.55183        -0.000428      0.005737     -0.007456
      5.97715      3.04207      9.55183         0.002482      0.003635     -0.004538
     -1.31940      7.25474      9.55183         0.002022      0.005002     -0.009665
      3.54496      7.25474      9.55183        -0.000637      0.004650     -0.005545
      2.60896      0.00000      3.60274         0.018796      0.033704     -0.989484
      7.47333      0.00000      3.58273        -0.002221     -0.000799     -0.016977
      0.17678      4.21267      3.58273        -0.004359      0.004798     -0.027487
      5.04115      4.21267      3.58273        -0.000214      0.004722     -0.027584
      2.60896      0.00000      8.95684        -0.002208     -0.000405      0.032611
      7.47333      0.00000      8.95684        -0.002240     -0.003133      0.014196
      0.17678      4.21267      8.95684        -0.001963     -0.000491      0.017893
      5.04115      4.21267      8.95684        -0.002557     -0.000495      0.017943
     -1.30448      2.25943      1.79137         0.002072     -0.006948     -0.011569
      3.55988      2.25943      1.79137        -0.020129     -0.058443      0.041851
     -3.73666      6.47209      1.79137         0.045117      0.086372      0.041473
      1.12770      6.47209      1.79137        -0.007491      0.004734     -0.017153
     -1.30448      2.25943      7.16547        -0.008893      0.000818      0.018237
      3.55988      2.25943      7.16547         0.017663      0.005485      0.024282
     -3.73666      6.47209      7.16547        -0.010559     -0.010594      0.024208
      1.12770      6.47209      7.16547         0.012443     -0.002674      0.011505
      1.12770      1.95324      0.00000         0.012639     -0.006751      0.024316
      5.99207      1.95324      0.00000        -0.010211      0.000988      0.011651
     -1.30448      6.16590      0.00000        -0.015483      0.008967      0.024234
      3.55988      6.16590      0.00000         0.011119      0.004518      0.018436
      1.12770      1.95324      5.37410        -0.043830      0.090621      0.041617
      5.99207      1.95324      5.37410         0.009906      0.008413     -0.017415
     -1.30448      6.16590      5.37410         0.022689     -0.055410      0.041232
      3.55988      6.16590      5.37410         0.000113     -0.003292     -0.011733
 -----------------------------------------------------------------------------------
    total drift:                               -0.000416     -0.000364     -0.000564
```

## Frequencies at the wave vectors that the supercell holds, in THz

(0.000, 0.000, 0.500): 1.70 4.06 4.06 5.24 5.66 5.66 6.22 8.21 8.21 11.97 12.43 12.91 12.91 13.95 13.95 17.46 17.46 23.52 23.74 24.00 24.00 31.80 32.39 32.39 33.37 36.40 36.40

(0.500, 0.000, 0.500): 2.12 2.24 3.81 5.53 5.78 7.44 8.77 8.88 9.97 10.59 10.76 12.34 12.63 13.26 13.85 16.10 18.59 21.71 24.13 24.33 25.71 32.11 32.18 32.22 34.70 35.07 35.28

(0.000, 0.500, 0.000): 2.15 4.14 4.35 4.48 5.29 7.15 8.19 9.20 9.75 10.57 10.98 12.66 12.97 13.29 14.42 15.57 19.57 21.69 23.97 24.51 24.70 31.90 32.39 32.49 34.50 35.25 35.87

Further known sources of error: the phonons' missing dipole–dipole term; a numerical error that none of the above covers.
